# Optical properties: SbWS4F, polymorph S7

The nominal charges in SbWS4F are Sb +3, W +6, S -2 and F -1.

Optical properties of SbWS4F in polymorph S7
Structure: S7 (P1), 42 atoms
Method: independent electrons in r²SCAN+rVV10, shifted by 0.51 eV to HSE06's gap
Left out: excitons, local fields (not in the ±; a field response has them), transitions that need a phonon, spin–orbit coupling in the spectrum, bands over 24 eV up
Not converged: absorption just above the edge, and so its onset and a film's efficiency
Not in the ±: the shift gives a least direct gap of 2.39 eV, above HSE06's own 2.30 at its few points (S7 (P1))



VASP, diagonal of the static dielectric tensor before the shift (principal values and birefringence use the whole tensor)
     E(ev)        X           Y           Z
    0.000000    8.881760    8.692437    6.135820

VASP, HSE06's levels at the band edges (eV)
 k-point     1 :       0.0000    0.0000    0.0000
  band No.  band energies     occupation
    179       3.5594      2.00000
    180       3.6080      2.00000
    181       5.9055      0.00000
    182       5.9099      0.00000

Direct transitions in r²SCAN+rVV10, with oscillator strengths f along x, y, z
lowest: 1.882 eV at Γ, (W d 72% and S p 20%) → (W d 86%), f = 0.0098, 0.0437, 0.0000
lowest with f ≥ 0.05: 1.974 eV at Γ, (W d 70% and S p 22%) → (W d 86%), f = 2.2610, 0.0010, 0.0000

First and highest prominent peaks of the mean ε₂ below 12 eV
2.94 eV: 4.78, S p → W d 26% and W d → W d 12%
3.66 eV: 10.18, W d → W d 23% and S p → W d 22%
5.62 eV: 8.27, S p → W d 25% and W d → W d 13%

Colour of daylight after 10 µm (CIELAB)
after the shift: L* 95, a* -11, b* 136
with no shift: L* 16, a* 55, b* 27

Values (± is the change between k-meshes, and at least the last digit)
Gap in r²SCAN+rVV10 (eV): 1.79
Gap in HSE06 (eV): 2.30 ± 0.01
Least direct gap after the shift (eV): 2.39 ± 0.01
Gap in HSE06 with r²SCAN's spin–orbit change (eV): 2.23 ± 0.01
Mean electronic permittivity after the shift: 7.23 ± 0.02
Most that the missing bands could add to it, by the sum rule: 0.28
Mean permittivity with no shift: 7.90
Mean index at 589 nm: 2.974 ± 0.012
Birefringence at 589 nm without local fields: 0.697 ± 0.022
Energy at which absorption first reaches 1 per µm (eV): 2.57 ± 0.03
Absorption 0.5 eV above the least direct gap (1/µm): 25.4 ± 19.8
Exciton's binding in the hydrogen model (meV): 98
Exciton's radius in the hydrogen model (Å): 10.2
Ideal solar efficiency of a 500 nm film (%): 10.6 ± 0.8
Solar limit of a perfect absorber with the same gap (%): 16.5 ± 0.3

VASP, HSE06's levels at its least direct gap (eV)
 k-point     1 :       0.0000    0.0000    0.0000
  band No.  band energies     occupation
    179       3.5594      2.00000
    180       3.6080      2.00000
    181       5.9055      0.00000
    182       5.9099      0.00000
gap: 5.9055 − 3.6080 = 2.297





Wall time and hardware
Rough PBE steps, only to start the orbitals (for the spectrum), in VASP at 600 eV, 42 atoms of S7 (P1), 4 k-points, 225 bands: 49 s on 60 CPU cores (AMD EPYC)
r²SCAN+rVV10, self-consistent (for the spectrum), in VASP at 600 eV, 42 atoms of S7 (P1), 4 k-points, 225 bands: 65 s on 60 CPU cores (AMD EPYC)
r²SCAN+rVV10, dielectric function at the held density (for the spectrum), in VASP at 600 eV, 42 atoms of S7 (P1), 4 k-points, 450 bands: 80 s on 60 CPU cores (AMD EPYC)
r²SCAN+rVV10, dielectric function at the held density (for the spectrum), in VASP at 600 eV, 42 atoms of S7 (P1), 18 k-points, 480 bands: 440 s on 60 CPU cores (AMD EPYC)
r²SCAN+rVV10, dipoles at single k-points at the held density (for the spectrum), in VASP at 600 eV, 42 atoms of S7 (P1), 3 k-points, 240 bands: 95 s on 60 CPU cores (AMD EPYC)
Rough PBE steps, only to start the orbitals (for HSE06's gap), in VASP at 500 eV, 42 atoms of S7 (P1), 4 k-points, 220 bands: 228 s on 16 CPU cores (AMD EPYC)
r²SCAN, self-consistent (for HSE06's gap), in VASP at 500 eV, 42 atoms of S7 (P1), 4 k-points, 220 bands: 178 s on 16 CPU cores (AMD EPYC)
r²SCAN, continued with the band edges' points (for HSE06's gap), in VASP at 500 eV, 42 atoms of S7 (P1), 5 k-points, 220 bands: 239 s on 16 CPU cores (AMD EPYC)
HSE06, self-consistent from converged r²SCAN orbitals (for HSE06's gap), in VASP at 500 eV, 42 atoms of S7 (P1), 5 k-points, 224 bands: 3260 s on 16 CPU cores (AMD EPYC)
Rough PBE steps, only to start the orbitals (for the error bar of HSE06's gap), in VASP at 500 eV, 42 atoms of S7 (P1), 4 k-points, 218 bands: 142 s on 16 CPU cores (AMD EPYC)
r²SCAN, self-consistent (for the error bar of HSE06's gap), in VASP at 500 eV, 42 atoms of S7 (P1), 4 k-points, 218 bands: 145 s on 16 CPU cores (AMD EPYC)
r²SCAN, continued with the band edges' points (for the error bar of HSE06's gap), in VASP at 500 eV, 42 atoms of S7 (P1), 5 k-points, 220 bands: 181 s on 16 CPU cores (AMD EPYC)
HSE06, self-consistent from converged r²SCAN orbitals (for the error bar of HSE06's gap), in VASP at 500 eV, 42 atoms of S7 (P1), 5 k-points, 224 bands: 2131 s on 16 CPU cores (AMD EPYC)
Rough PBE steps, only to start the orbitals (for the spin–orbit change), in VASP at 500 eV, 42 atoms of S7 (P1), 4 k-points, 218 bands: 141 s on 16 CPU cores (AMD EPYC)
r²SCAN, self-consistent (for the spin–orbit change), in VASP at 500 eV, 42 atoms of S7 (P1), 4 k-points, 218 bands: 152 s on 16 CPU cores (AMD EPYC)
r²SCAN, continued with the band edges' points (for the spin–orbit change), in VASP at 500 eV, 42 atoms of S7 (P1), 5 k-points, 220 bands: 201 s on 16 CPU cores (AMD EPYC)
Rough PBE steps, only to start the orbitals of spinors (for the spin–orbit change), in VASP at 500 eV, 42 atoms of S7 (P1), 4 k-points, 436 bands: 547 s on 16 CPU cores (AMD EPYC)
r²SCAN with spin–orbit coupling, self-consistent (for the spin–orbit change), in VASP at 500 eV, 42 atoms of S7 (P1), 4 k-points, 436 bands: 1270 s on 16 CPU cores (AMD EPYC)
r²SCAN with spin–orbit coupling, continued with the band edges' points (for the spin–orbit change), in VASP at 500 eV, 42 atoms of S7 (P1), 5 k-points, 436 bands: 838 s on 16 CPU cores (AMD EPYC)

Further known sources of error: a numerical error that none of the above covers; the limited number of empty bands.
